# The study of a defect in HSE06 for S4: NaZn2AsSe

Its self-consistent runs, the preliminary ones and those for corrections included. Energies and band edges depend on the cutoff and k-points, and different programs and functionals share no zero. A gap that is reported also takes in k-points off these meshes
| Program | Functional | Cutoff (eV) | Cell | Å³/atom | k-points | Energy (eV) | Band edges on its mesh (eV) | Pressure (GPa) | Largest force (eV/Å) |
| --- | --- | --- | --- | --- | --- | --- | --- | --- | --- |
| Our DFT code | r2scan+rvv10 | 500 | Na2Zn4As2Se2 | 21.062 | 14 | −36961.69300 | 7.4304 8.3139 | −0.041 | 0.0404 |
| Our DFT code | r2scan+rvv10 | 500 | Na2Zn4As2Se2 | 21.101 | 16 | −36961.71075 | 7.4407 8.2926 | 0.001 | 0.0009 |
| Our DFT code | r2scan+rvv10 | 500 | Na2Zn4As2Se2 | 21.101 | 38 | −36961.72103 | 7.4388 8.2923 | 0.004 | 0.0020 |
| Our DFT code | r2scan+rvv10 | 500 | Na2Zn4As2Se2 | 21.101 | 27 | −36961.72115 | 7.4387 8.2923 | 0.004 | 0.0020 |
| Our DFT code | r2scan (the frozen core as stored) | 500 | Na2Zn4As2Se2 | 21.101 | 14 | −36972.26208 | 7.4559 8.3420 | 0.788 | 0.0117 |
| Our DFT code | r2scan (the frozen core as stored) | 500 | Na2Zn4As2Se2 | 21.101 | 27 | −36972.28815 | 7.4520 8.3410 | 0.787 | 0.0084 |
| Our DFT code | r2scan (the frozen core as stored) | 500 | Na2Zn4As2Se2 | 21.101 | 27 | −36972.28815 | 7.4520 8.3410 |  |  |
| Our DFT code | hse06 (the frozen core as stored) | 500 | Na2Zn4As2Se2 | 21.101 | 16 | −36911.12483 | 7.2150 8.4615 |  |  |
| Our DFT code | r2scan (the frozen core as stored) | 500 | Na2Zn4As2Se2 | 21.101 | 16 | −36972.27801 | 7.4539 8.3413 | 0.784 | 0.0100 |
| VASP | r2scan | 330 | Na2Zn4As2Se2 | 21.101 | 16 | −107.67247 |  | 0.676 | 0.0284 |
| VASP | r2scan+rvv10 | 330 | Na2Zn4As2Se2 | 21.101 | 16 | −105.08786 |  | −0.002 | 0.0380 |
| Our DFT code | r2scan | 500 | Na2Zn4As2Se2 | 21.101 | 14 | −36972.26080 | 7.4586 8.3458 | 0.796 | 0.0109 |
| Our DFT code | r2scan | 500 | Na2Zn4As2Se2 | 21.101 | 27 | −36972.28684 | 7.4546 8.3447 | 0.794 | 0.0081 |
| Our DFT code | r2scan | 500 | Na2Zn4As2Se2 | 21.101 | 19 | −36972.28652 | 7.4548 8.3447 |  |  |
| Our DFT code | r2scan | 500 | Na2Zn4As2Se2 | 21.101 | 43 | −36972.28653 | 7.4548 8.3447 |  |  |
| Our DFT code | r2scan | 500 | Na2Zn4As2Se2 | 21.101 | 164 | −36972.28675 | 7.4547 8.3447 |  |  |

Its other runs
| Program | Run | Functional | Cutoff or basis | Atoms | k-mesh | Charge | Energy (eV) | Levels round the gap (eV) |
| --- | --- | --- | --- | --- | --- | --- | --- | --- |
| VASP | supercell | pbesol | 300 eV | 70 | one point |  | −226.55305 | 2.354 2.492 3.871 4.011 |
| VASP | supercell | pbesol | 300 eV | 70 | one point | +1 | −228.94635 | 2.183 2.566 3.830 4.019 |
| VASP | supercell | pbesol | 300 eV | 70 | one point | -1 | −221.26800 | 2.466 3.829 4.020 4.106 |
| VASP | supercell | pbesol | 300 eV | 70 | one point | -1 | −221.70678 | 2.436 2.658 3.882 3.933 |
| VASP | supercell | pbesol | 300 eV | 70 | one point | -1 | −221.73685 | 2.409 2.881 3.873 4.057 |
| VASP | supercell | pbesol | 300 eV | 70 | one point | -1 | −221.26760 | 2.466 3.829 4.020 4.108 |
| VASP | supercell | pbesol | 300 eV | 70 | one point | -1 | −221.27485 | 2.445 3.788 4.008 4.102 |
| VASP | supercell | pbesol | 300 eV | 70 | one point | +1 | −228.94547 | 2.181 2.566 3.829 4.019 |
| VASP | supercell | pbesol | 300 eV | 70 | one point |  | −225.12173 | 2.502 3.821 4.011 4.103; 2.227 2.504 3.879 4.036 |
| VASP | supercell | pbesol | 300 eV | 70 | one point |  | −224.91457 | 2.466 3.357 3.902 4.081; 2.259 2.468 3.618 3.925 |
| VASP | supercell | pbesol | 300 eV | 70 | one point |  | −225.12204 | 2.506 3.817 4.011 4.104; 2.225 2.507 3.877 4.036 |
| VASP | supercell | r2scan+rvv10 | 330 eV | 70 | one point |  | −735.65948 | 2.092 2.235 4.149 4.252 |
| VASP | supercell | r2scan+rvv10 | 330 eV | 70 | one point | +1 | −738.75986 | 1.899 2.316 4.105 4.258 |
| VASP | supercell | r2scan+rvv10 | 330 eV | 70 | one point | -1 | −731.57429 | 2.177 2.472 4.031 4.182 |
| VASP | supercell | r2scan+rvv10 | 330 eV | 70 | one point |  | −734.73995 | 2.199 3.065 4.166 4.305; 2.016 2.202 3.750 4.188 |
| VASP | supercell | pbesol | 300 eV | 70 | one point |  | −226.54895 | 2.355 2.494 3.870 4.009 |
| VASP | supercell | hse06 | 330 eV | 70 | one point | +1 | −245.60139 | 1.615 2.039 4.351 4.457 |
| VASP | supercell | hse06 | 330 eV | 70 | one point |  | −243.14905 | 1.806 1.959 4.381 4.442 |
| VASP | supercell | hse06 | 330 eV | 70 | one point |  | −241.44087 | 1.936 2.933 4.395 4.501; 1.723 1.939 3.969 4.419 |
| VASP | supercell | hse06 | 330 eV | 70 | one point | -1 | −238.20499 | 1.906 2.304 4.285 4.415 |
| VASP | supercell | hse06 | 330 eV | 70 | one point |  | −241.41277 | 1.949 4.090 4.441 4.573; 1.671 1.950 4.408 4.477 |
